# A search for the first reaction for F3-15: ZnFeNiI6

Its self-consistent runs, the preliminary ones and those for corrections included. Energies and band edges depend on the cutoff and k-points, and different programs and functionals share no zero
| Program | Functional | Cutoff (eV) | Cell | Å³/atom | k-points | Energy (eV) | Pressure (GPa) | Largest force (eV/Å) |
| --- | --- | --- | --- | --- | --- | --- | --- | --- |
| VASP | r2scan+rvv10 (spin) | 500 | Fe2I4 | 43.465 | 6 | −129.61739 |  | 0.1242 |
| VASP | r2scan+rvv10 (spin) | 600 | Fe2I4 | 36.741 | 6 | −129.87530 | −0.025 | 0.0017 |
| VASP | r2scan+rvv10 (spin) | 600 | Fe2I4 | 36.615 | 6 | −129.87542 | 0.017 | 0.0024 |
| VASP | r2scan+rvv10 | 500 | Fe2I4 | 36.615 | 8 | −125.09241 |  | 1.5172 |
| VASP | r2scan+rvv10 (spin) | 500 | Fe2I4 | 36.615 | 8 | −129.78025 |  | 0.0238 |
| VASP | r2scan+rvv10 (spin) | 500 | Fe2I4 | 36.615 | 8 | −129.34293 |  | 0.2015 |
| VASP | r2scan+rvv10 (spin) | 500 | Fe4I8 | 36.615 | 8 | −259.59832 |  | 0.0259 |
| VASP | r2scan+rvv10 (spin) | 500 | Fe2I4 | 36.615 | 12 | −129.78137 |  | 0.0242 |
| VASP | r2scan+rvv10 (spin) | 500 | Fe4I8 | 36.615 | 10 | −258.79277 |  | 0.6674 |
| VASP | r2scan+rvv10 (spin) | 500 | Fe2I4 | 36.615 | 11 | −129.77487 |  | 0.0197 |
| VASP | r2scan+rvv10 (spin) | 500 | Fe4I8 | 36.615 | 6 | −259.57668 |  | 0.0182 |
| VASP | r2scan+rvv10 (spin) | 500 | Fe2I4 | 36.615 | 8 | −129.77435 |  | 0.0204 |
| VASP | r2scan+rvv10 (spin) | 600 | Fe4I8 | 36.615 | 21 | −259.84224 | −0.107 | 0.0173 |
| VASP | r2scan+rvv10 (spin) | 500 | Fe2I4 | 43.465 | 15 | −129.62694 |  | 0.1186 |
| VASP | r2scan+rvv10 (spin) | 500 | Fe2I4 | 43.465 | 15 | −129.21997 |  | 0.0647 |
| VASP | r2scan+rvv10 (spin) | 500 | Fe4I8 | 43.465 | 18 | −258.47339 |  | 0.6695 |
| VASP | r2scan+rvv10 (spin) | 500 | Fe2I4 | 43.465 | 17 | −129.62748 |  | 0.1183 |
| VASP | r2scan+rvv10 (spin) | 500 | Ni1I2 | 31.645 | 10 | −62.00723 |  | 0.0360 |
| VASP | r2scan+rvv10 (spin) | 600 | Ni1I2 | 30.283 | 8 | −62.02016 | −0.007 | 0.0027 |
| VASP | r2scan+rvv10 (spin) | 600 | Ni1I2 | 29.534 | 10 | −62.05691 | 0.017 | 0.0041 |
| VASP | r2scan+rvv10 (spin) | 600 | Ni1I2 | 29.534 | 35 | −62.05721 | 0.094 | 0.0042 |
| VASP | r2scan+rvv10 | 500 | Ni1I2 | 29.534 | 16 | −61.14193 |  | 0.2919 |
| VASP | r2scan+rvv10 (spin) | 500 | Ni1I2 | 29.534 | 16 | −62.02269 |  | 0.0076 |
| VASP | r2scan+rvv10 (spin) | 500 | Ni2I4 | 29.534 | 20 | −123.99535 |  | 0.0315 |
| VASP | r2scan+rvv10 (spin) | 500 | Ni2I4 | 29.534 | 10 | −124.07181 |  | 0.0056 |
| VASP | r2scan+rvv10 (spin) | 500 | Ni1I2 | 29.534 | 20 | −62.02519 |  | 0.0069 |
| VASP | r2scan+rvv10 (spin) | 500 | Ni2I4 | 29.534 | 21 | −124.01363 |  | 0.0403 |
| VASP | r2scan+rvv10 (spin) | 600 | Ni2I4 | 29.534 | 20 | −124.13534 | 0.014 | 0.0090 |
| VASP | r2scan+rvv10 (spin) | 500 | Zn16I32 | 40.875 | 3 | −946.56998 |  | 0.0246 |
| VASP | r2scan+rvv10 | 600 | Zn16I32 | 37.110 | 3 | −947.02758 | 0.010 | 0.0021 |
| VASP | r2scan+rvv10 | 600 | Zn16I32 | 37.110 | 5 | −947.13273 | −0.061 | 0.0105 |
| VASP | r2scan+rvv10 (spin) | 500 | Ge3I6 | 37.860 | 5 | −189.06908 |  | 0.0202 |
| VASP | r2scan+rvv10 | 600 | Ge3I6 | 35.781 | 4 | −189.12098 | −0.006 | 0.0063 |
| VASP | r2scan+rvv10 | 600 | Ge3I6 | 35.781 | 16 | −189.13274 | 0.042 | 0.0068 |
| VASP | r2scan+rvv10 (spin) | 500 | Ni4Ge4 | 13.275 | 16 | −105.51910 |  | 0.0750 |
| VASP | r2scan+rvv10 | 600 | Ni4Ge4 | 13.129 | 20 | −105.63799 | 0.044 | 0.0074 |
| VASP | r2scan+rvv10 (spin) | 500 | Ni4Ge4 | 13.129 | 52 | −105.48848 |  | 0.0413 |
| VASP | r2scan+rvv10 | 500 | Ni4Ge4 | 13.129 | 52 | −105.48849 |  | 0.0425 |
| VASP | r2scan+rvv10 | 600 | Ni4Ge4 | 13.129 | 90 | −105.60613 | 0.154 | 0.0375 |
| VASP | r2scan+rvv10 (spin) | 500 | Ge1I2 | 36.963 | 12 | −63.03648 |  | 0.0171 |
| VASP | r2scan+rvv10 | 600 | Ge1I2 | 35.938 | 7 | −63.03664 | 0.011 | 0.0008 |
| VASP | r2scan+rvv10 | 600 | Ge1I2 | 35.938 | 31 | −63.04847 | −0.021 | 0.0263 |
| VASP | r2scan+rvv10 (spin) | 500 | Ni10Ge6 | 12.101 | 9 | −208.86761 |  | 0.0693 |
| VASP | r2scan+rvv10 | 600 | Ni10Ge6 | 11.973 | 17 | −209.18059 | −0.124 | 0.0252 |
| VASP | r2scan+rvv10 (spin) | 500 | Ni10Ge6 | 11.973 | 39 | −208.85734 |  | 0.0470 |
| VASP | r2scan+rvv10 | 500 | Ni10Ge6 | 11.973 | 39 | −208.85734 |  | 0.0461 |
| VASP | r2scan+rvv10 | 600 | Ni10Ge6 | 11.973 | 76 | −209.16429 | 0.029 | 0.0542 |
| VASP | r2scan+rvv10 (spin) | 500 | Ni1I2 | 30.464 | 12 | −62.01388 |  | 0.0342 |
| VASP | r2scan+rvv10 (spin) | 600 | Ni1I2 | 29.990 | 7 | −62.04809 | 0.001 | 0.0044 |
| VASP | r2scan+rvv10 | 500 | Ni1I2 | 29.990 | 12 | −61.15229 |  | 0.3472 |
| VASP | r2scan+rvv10 (spin) | 500 | Ni1I2 | 29.990 | 12 | −62.01650 |  | 0.0013 |
| VASP | r2scan+rvv10 (spin) | 500 | Ni2I4 | 29.990 | 13 | −123.99461 |  | 0.0367 |
| VASP | r2scan+rvv10 (spin) | 500 | Ni1I2 | 29.990 | 14 | −62.02180 |  | 0.0001 |
| VASP | r2scan+rvv10 (spin) | 500 | Ni2I4 | 29.990 | 7 | −124.05847 |  | 0.0094 |
| VASP | r2scan+rvv10 (spin) | 500 | Ni2I4 | 29.990 | 16 | −123.99955 |  | 0.0408 |
| VASP | r2scan+rvv10 (spin) | 600 | Ni2I4 | 29.990 | 19 | −124.12655 | −0.175 | 0.0134 |
